# Local structure and the atoms' vibrations: MnAsTe4F, polymorph S15

The nominal charges in MnAsTe4F are Mn +4, As +5, Te -2 and F -1.

Local structure and the atoms' vibrations of polymorph S15: near contacts, from the learned potential's harmonic phonons
| Pair | Contacts in the primitive cell | Mean length (Å) | Static variance (Å²) | Thermal σ² at 20 K (Å²) | At 300 K | Range of lengths (Å) | Range of σ² at 300 K |
| --- | --- | --- | --- | --- | --- | --- | --- |
| F–F | 2 | 2.576 | 0.0000 | 0.0051 | 0.0087 | 2.571 to 2.581 | 0.0087 to 0.0087 |
| Mn–F | 6 | 2.128 | 0.0013 | 0.0040 | 0.0076 | 2.095 to 2.182 | 0.0062 to 0.0099 |
| Te–F | 15 | 3.671 | 0.0619 | 0.0064 | 0.0235 | 3.175 to 4.112 | 0.0129 to 0.0305 |
| Mn–Te | 6 | 2.936 | 0.0161 | 0.0034 | 0.0133 | 2.786 to 3.177 | 0.0067 to 0.0249 |
| Te–As from 2.63 Å | 6 | 2.720 | 0.0042 | 0.0024 | 0.0079 | 2.628 to 2.829 | 0.0041 to 0.0141 |
| Te–As from 3.03 Å | 6 | 3.162 | 0.0121 | 0.0040 | 0.0221 | 3.030 to 3.322 | 0.0183 to 0.0276 |
| Te–Te | 4 | 2.820 | 0.0020 | 0.0018 | 0.0058 | 2.773 to 2.875 | 0.0042 to 0.0080 |

The atoms' vibrations in S15, where β is the reduced partition function ratio for a nominal isotope one unit heavier than the element's mean mass
| Element | Kinetic energy at 300 K (meV) | Mean force constant (N/m) | 1000 ln β per mass unit at 300 K | At 600 K |
| --- | --- | --- | --- | --- |
| F | 44.44 | 89 | 10.96 | 2.83 |
| Mn | 41.08 | 103 | 1.59 | 0.41 |
| As | 40.26 | 89 | 0.75 | 0.19 |
| Te | 39.59 | 83 | 0.24 | 0.06 |

Limits and warnings
The motion is harmonic, so the peaks are symmetric. These values have no error bar of their own.
The potential has no spins, so magnetic order, its heat capacity and its coupling to the lattice are left out.
In S15 44% of the rms force at 600 K isn't harmonic, so its values at that temperature and above are rough.
No separate long-range electric term is added to the phonons, so the splitting of longitudinal from transverse optical modes is missing at Γ and rough near it.
A shell ends at the widest gap in its distances that begins within 1.35 times the shortest. For loose contacts a small change of structure can move that end far, so their counts and means can't be compared between polymorphs. The F–F contacts stop at 2.581 Å, and the next is at 4.118 Å. The Te–F contacts stop at 4.112 Å, and the next is at 4.290 Å.

Wall time and hardware
The phonons, the pair distributions and the neutron spectra together, in the learned potential, for S15 (14 atoms in the cell): 6 s on one H100 and 20 CPU cores, both shared with up to five other calculations.
